# Thermoelectric transport: Cs6KTlZn6Au4Cl24, polymorph S15

The nominal charges in Cs6KTlZn6Au4Cl24 are Cs +1, K +1, Tl +1, Zn +2, Au +1 and Cl -1.

Seebeck coefficient from the bands alone at 300 K, by net doping, for S15 with a gap of 6.27 eV, in μV/K (VASP, r²SCAN without spin–orbit coupling; BoltzTraP2; ± is the largest change with a tenth of the k-points left out)
| State | Carriers | 10¹⁸ per cm³ | 10¹⁹ | 10²⁰ | 10¹⁹, with the rate following the density of states |
| --- | --- | --- | --- | --- | --- |
| S15 | holes (too heavy for band transport) | +652 | +454 ± 1 | +253 | +466 |
| S15 | electrons | −527 | −331 ± 2 | −150 | −265 |

No power factor or zT
Neither is given for holes and electrons, since their scattering wasn't calculated.
